# The defects' optical transitions: CsPoF3, polymorph S39

The nominal charges in CsPoF3 are Cs +1, Po +2 and F -1.

Light moves an electron faster than the atoms can follow. So a defect absorbs at its level's distance from a band plus the energy by which its new charge then relaxes, and emits at that distance less the relaxation of its old one. Each of those relaxation energies needs one charge calculated with the atoms where the other charge had left them.

The supercell of 80 atoms, the settings of VASP's r²SCAN+rVV10, the formation energy and the crystal's chemical potentials are those of the native point defects. There the perfect cell's energy was −1666.3992 eV, and HSE06's band edges gave E_v = 1.679 eV and a gap of 1.16 eV.

In such a cell the atoms screen the old charge q′, and only the electrons screen the new one, q. A unit charge's images cost 0.4960 eV with the electronic permittivity (as DFT gave it for the dielectric response, with principal values of 2.63, 2.90 and 3.91) and 0.1831 eV with the static one, so the relaxed atoms hold a charge p = −q′(1 − 0.1831/0.4960). After Gake, Kumagai, Freysoldt and Oba, the correction is then the old charge's own, less 0.4960(q′ + p)², plus 0.4960(q + p)², less (q + p)C + (q − q′)C′. C is the constant by which the sudden change of potential at the far atoms differs from a point charge's, and C′ is the old charge's such constant, from its table. That point charge is put on the atom with the largest share of the orbital, if that is over a quarter, and otherwise on the defect. A transition's error bar has those two constants' scatter and the two states' change with k. Levels in the gap were taken with common defects first. The list needn't be complete, and some of its defects may be rare.

## The Po-on-Cs antisite (+1/0)

Among the native defects, the two relaxed states gave these values.

| State | E_defect − E_perfect (eV) | Far atoms' constant (V) | E_corr (eV) | E_f against the pure elements, at E_F = 0 (eV) |
|---|---|---|---|---|
| Po-on-Cs antisite at +1 | −32.444 | 0.035 | 0.148 | 3.85 |
| Po-on-Cs antisite at 0 | −30.159 | 0.000 | 0.000 | 4.31 |

At charge +1, with the atoms of charge 0, VASP ended with these iterations and levels, in eV.

```
       N       E                     dE             d eps       ncg     rms          rms(c)
...
DAV:  10    -0.169836865836E+04   -0.94674E-02   -0.16847E-02   760   0.336E-01    0.902E-01
DAV:  11    -0.169836687717E+04    0.17812E-02   -0.51650E-02   744   0.265E-01    0.433E-01
DAV:  12    -0.169836752354E+04   -0.64636E-03   -0.61319E-03   832   0.291E-01    0.262E-01
DAV:  13    -0.169836718265E+04    0.34089E-03   -0.52584E-03   752   0.135E-01    0.131E-01
DAV:  14    -0.169836746507E+04   -0.28243E-03   -0.79337E-04   520   0.728E-02    0.144E-01
DAV:  15    -0.169836745276E+04    0.12316E-04   -0.96076E-05   408   0.411E-02
   1 F= -.16983675E+04 E0= -.16983638E+04  d E =-.739361E-02

  free  energy   TOTEN  =     -1698.36745276 eV
  energy  without entropy=    -1698.36005915  energy(sigma->0) =    -1698.36375595

 k-point     1 :       0.2300   -0.2300    0.2080
  band No.  band energies     occupation
    366      -0.1383      2.00000
    367       0.4734      2.00000
    368       0.6919      2.00000
    369       0.8832      2.00000
    370       1.2681      2.00000
    371       1.6449      1.86480
    372       1.6872      0.13520
    373       2.9273      0.00000
    374       3.1378      0.00000
    375       3.3690      0.00000
    376       3.4883      0.00000
    377       3.5610      0.00000
```

This single point took 5 min of wall time on 16 CPU cores. Its potentials at the atoms were these, and are compared with those of the old charge's relaxed cell. Its atoms are F 1 to 48, Cs 49 to 63 and Po 64 to 80.

```
       1 -81.9929       2 -82.2254       3 -82.2422       4 -82.0347       5 -82.1723
       6 -82.2207       7 -81.6934       8 -82.1305       9 -81.3548      10 -82.1999
      11 -82.0113      12 -81.7593      13 -82.0610      14 -82.0482      15 -81.6375
      16 -82.1061      17 -81.9701      18 -82.2866      19 -81.3407      20 -81.8715
      21 -81.9247      22 -81.6850      23 -81.7826      24 -81.6307      25 -82.0020
      26 -81.6140      27 -81.9684      28 -82.2403      29 -82.2589      30 -82.0164
      31 -81.8480      32 -82.1307      33 -81.3796      34 -81.9600      35 -81.5832
      36 -81.8803      37 -82.2238      38 -81.9040      39 -82.2218      40 -82.0598
      41 -82.1654      42 -82.3059      43 -81.4717      44 -81.5431      45 -81.5845
      46 -81.7721      47 -81.8153      48 -81.8773      49 -54.4562      50 -53.5957
      51 -54.4429      52 -54.2759      53 -54.4041      54 -53.6516      55 -53.8366
      56 -53.9098      57 -53.3762      58 -54.4275      59 -54.3790      60 -54.2924
      61 -53.4007      62 -53.7601      63 -53.9504      64-107.5149      65-107.4654
      66-105.7548      67-105.5431      68-107.5785      69-107.5364      70-105.9406
      71-105.6807      72-105.6491      73-107.5042      74-107.5969      75-105.6205
      76-105.4650      77-107.4670      78-107.5451      79-105.5764      80-105.7798
```

Here p = 0.000, and C = 0.078 V with a scatter of 0.104 V, so the correction is 0.000 − 0.4960 × (0.000)² + 0.4960 × (1.000)² − (1.000)(0.078) − (+1)(0.000) = +0.418 eV. Charge +1 then relaxes by (−1698.3638 + (0.418)) − (−1698.8430 + (0.148)) = 0.75 eV. At these atoms the hole is spread widely enough to count as a band's, so the defect's own relaxation energy may be larger than this.

At charge 0, with the atoms of charge +1, VASP ended with these iterations and levels, in eV.

```
       N       E                     dE             d eps       ncg     rms          rms(c)
DAV:   1    -0.169617642589E+04   -0.16962E+04   -0.13802E-03   856   0.681E-02    0.193E-02
DAV:   2    -0.169617643642E+04   -0.10529E-04   -0.14184E-04   864   0.343E-02    0.230E-02
DAV:   3    -0.169617643655E+04   -0.13596E-06   -0.37488E-05   864   0.180E-02
   1 F= -.16961764E+04 E0= -.16961764E+04  d E =-.688312E-40  mag=     1.0000

  free  energy   TOTEN  =     -1696.17643655 eV
  energy  without entropy=    -1696.17643655  energy(sigma->0) =    -1696.17643655

 spin component 1
 k-point     1 :       0.2300   -0.2300    0.2080
  band No.  band energies     occupation
    367       1.0416      1.00000
    368       1.3623      1.00000
    369       1.6873      1.00000
    370       1.9758      1.00000
    371       2.4276      1.00000
    372       2.8317      1.00000
    373       3.5359      0.00000
    374       3.6748      0.00000
    375       4.0209      0.00000
    376       4.0896      0.00000
    377       4.1666      0.00000
    378       4.2717      0.00000
 spin component 2
 k-point     1 :       0.2300   -0.2300    0.2080
  band No.  band energies     occupation
    366       0.5943      1.00000
    367       1.1692      1.00000
    368       1.4227      1.00000
    369       1.8116      1.00000
    370       2.0308      1.00000
    371       2.5753      1.00000
    372       3.2811      0.00000
    373       3.6089      0.00000
    374       3.7835      0.00000
    375       4.0505      0.00000
    376       4.1240      0.00000
    377       4.2071      0.00000
```

This single point took 12 min of wall time on 16 CPU cores. Its potentials at the atoms were these, and are compared with those of the old charge's relaxed cell. Its atoms are F 1 to 48, Cs 49 to 63 and Po 64 to 80.

```
       1 -81.9591       2 -81.7180       3 -82.5482       4 -82.0941       5 -82.0751
       6 -82.0397       7 -82.0879       8 -82.3404       9 -81.7875      10 -82.5845
      11 -82.2439      12 -82.1350      13 -82.1579      14 -82.0868      15 -81.6022
      16 -82.3201      17 -81.8759      18 -82.1386      19 -81.7305      20 -81.9748
      21 -82.2827      22 -82.0951      23 -82.2539      24 -81.8269      25 -82.0638
      26 -81.7290      27 -82.3351      28 -82.2605      29 -82.0988      30 -81.7919
      31 -82.2514      32 -82.4087      33 -81.7423      34 -82.3505      35 -82.0210
      36 -82.2785      37 -82.2999      38 -81.9921      39 -81.7398      40 -82.3751
      41 -81.9698      42 -82.2402      43 -81.7802      44 -81.7760      45 -81.9611
      46 -82.1886      47 -82.0501      48 -82.0392      49 -54.0256      50 -54.1239
      51 -54.5506      52 -54.4683      53 -53.8092      54 -54.1481      55 -53.8768
      56 -53.9963      57 -53.9627      58 -54.5349      59 -54.4968      60 -53.7812
      61 -54.0414      62 -54.0034      63 -54.0499      64-107.7244      65-107.6816
      66-104.8225      67-104.7627      68-107.7247      69-107.7066      70-104.9783
      71-104.8785      72-104.5755      73-107.7343      74-107.7006      75-104.7669
      76-104.6253      77-107.6907      78-107.7743      79-104.7042      80-104.9422
```

Here p = −0.631, and C = −0.074 V with a scatter of 0.081 V, so the correction is 0.148 − 0.4960 × (0.369)² + 0.4960 × (−0.631)² − (−0.631)(−0.074) − (−1)(0.035) = +0.266 eV. Charge 0 then relaxes by (−1696.1764 + (0.266)) − (−1696.5579 + (0.000)) = 0.65 eV.

The level is the difference of the two formation energies, 4.31 − (3.85) = 0.46 eV above the valence band. A carrier spread out at the other charge's atoms, so the marked energies may be only bounds, with no band shape.

| The carrier comes from or goes to the | Zero-phonon line (eV) | Absorption (eV) | Emission (eV) | Width at 300 K (eV) |
|---|---|---|---|---|
| conduction band | 1.16 − 0.46 = 0.71 | 0.71 + 0.75 = 1.45 ± 0.24 or more | 0.71 − 0.65 = 0.06 ± 0.26 |  |
| valence band | 0.46 | 0.46 + 0.65 = 1.10 ± 0.26 | 0.46 − 0.75 = −0.29 ± 0.24 or less (so no light) |  |

## The Po-on-Cs antisite (0/−1)

Among the native defects, the two relaxed states gave these values.

| State | E_defect − E_perfect (eV) | Far atoms' constant (V) | E_corr (eV) | E_f against the pure elements, at E_F = 0 (eV) |
|---|---|---|---|---|
| Po-on-Cs antisite at 0 | −30.159 | 0.000 | 0.000 | 4.31 |
| Po-on-Cs antisite at −1 | −27.995 | −0.039 | 0.144 | 4.94 |

At charge 0, with the atoms of charge −1, VASP ended with these iterations and levels, in eV.

```
       N       E                     dE             d eps       ncg     rms          rms(c)
DAV:   1    -0.169640808324E+04   -0.16964E+04   -0.37921E-03   872   0.975E-02    0.141E-01
DAV:   2    -0.169640789914E+04    0.18410E-03   -0.35144E-04   856   0.592E-02    0.140E-01
DAV:   3    -0.169640789264E+04    0.65026E-05   -0.10003E-04   864   0.329E-02
   1 F= -.16964079E+04 E0= -.16964053E+04  d E =-.511672E-02  mag=     1.0000

  free  energy   TOTEN  =     -1696.40789264 eV
  energy  without entropy=    -1696.40277592  energy(sigma->0) =    -1696.40533428

 spin component 1
 k-point     1 :       0.2300   -0.2300    0.2080
  band No.  band energies     occupation
    367       0.5521      1.00000
    368       0.8602      1.00000
    369       0.9722      1.00000
    370       1.3331      1.00000
    371       1.6136      1.00000
    372       1.6450      1.00000
    373       3.0571      0.00000
    374       3.3604      0.00000
    375       3.4665      0.00000
    376       3.5535      0.00000
    377       3.6387      0.00000
    378       3.8195      0.00000
 spin component 2
 k-point     1 :       0.2300   -0.2300    0.2080
  band No.  band energies     occupation
    366       0.2643      1.00000
    367       0.6929      1.00000
    368       0.9485      1.00000
    369       1.1206      1.00000
    370       1.4992      1.00000
    371       1.8137      0.89574
    372       1.8493      0.10426
    373       3.1007      0.00000
    374       3.4161      0.00000
    375       3.5144      0.00000
    376       3.6053      0.00000
    377       3.6886      0.00000
```

This single point took 7 min of wall time on 16 CPU cores. Its potentials at the atoms were these, and are compared with those of the old charge's relaxed cell. Its atoms are F 1 to 48, Cs 49 to 63 and Po 64 to 80.

```
       1 -82.0789       2 -82.3218       3 -82.2285       4 -82.0479       5 -82.1635
       6 -82.2012       7 -81.7046       8 -82.1319       9 -81.3802      10 -82.1918
      11 -82.1044      12 -81.8011      13 -82.0968      14 -82.0841      15 -81.6914
      16 -82.0956      17 -82.0036      18 -82.3342      19 -81.3302      20 -81.9399
      21 -81.9839      22 -81.6674      23 -81.7881      24 -81.6120      25 -82.0686
      26 -81.6314      27 -81.9204      28 -82.3367      29 -82.3656      30 -81.9573
      31 -81.8388      32 -82.1945      33 -81.3551      34 -82.0612      35 -81.6108
      36 -81.9398      37 -82.2129      38 -82.0526      39 -82.2824      40 -82.1467
      41 -82.1473      42 -82.2938      43 -81.6395      44 -81.5384      45 -81.5732
      46 -81.8263      47 -81.9036      48 -81.9536      49 -54.5044      50 -53.7052
      51 -54.4756      52 -54.2574      53 -54.3815      54 -53.8325      55 -53.9130
      56 -53.9345      57 -53.4534      58 -54.5392      59 -54.4438      60 -54.3877
      61 -53.5517      62 -53.8393      63 -54.0161      64-107.5232      65-107.5085
      66-105.5130      67-105.4651      68-107.6481      69-107.5713      70-104.8947
      71-105.5565      72-105.5847      73-107.6068      74-107.6381      75-105.4551
      76-104.8828      77-107.4954      78-107.6020      79-105.5162      80-105.4538
```

Here p = 0.631, and C = 0.074 V with a scatter of 0.092 V, so the correction is 0.144 − 0.4960 × (−0.369)² + 0.4960 × (0.631)² − (0.631)(0.074) − (+1)(−0.039) = +0.266 eV. Charge 0 then relaxes by (−1696.4053 + (0.266)) − (−1696.5579 + (0.000)) = 0.42 eV. At these atoms the hole is spread widely enough to count as a band's, so the defect's own relaxation energy may be larger than this.

At charge −1, with the atoms of charge 0, VASP ended with these iterations and levels, in eV.

```
       N       E                     dE             d eps       ncg     rms          rms(c)
DAV:   1    -0.169398153142E+04   -0.16940E+04   -0.31601E-04   432   0.336E-02    0.384E-02
DAV:   2    -0.169398153672E+04   -0.52952E-05   -0.34343E-05   432   0.201E-02    0.518E-02
DAV:   3    -0.169398153981E+04   -0.30912E-05   -0.14649E-05   432   0.112E-02
   1 F= -.16939815E+04 E0= -.16939815E+04  d E =-.117108E-13

  free  energy   TOTEN  =     -1693.98153981 eV
  energy  without entropy=    -1693.98153981  energy(sigma->0) =    -1693.98153981

 k-point     1 :       0.2300   -0.2300    0.2080
  band No.  band energies     occupation
    367       1.3319      2.00000
    368       1.5424      2.00000
    369       1.8564      2.00000
    370       2.0810      2.00000
    371       2.4370      2.00000
    372       2.8095      2.00000
    373       3.5845      0.00000
    374       3.9002      0.00000
    375       4.0070      0.00000
    376       4.1019      0.00000
    377       4.2019      0.00000
    378       4.3702      0.00000
```

This single point took 10 min of wall time on 16 CPU cores. Its potentials at the atoms were these, and are compared with those of the old charge's relaxed cell. Its atoms are F 1 to 48, Cs 49 to 63 and Po 64 to 80.

```
       1 -82.0270       2 -81.7596       3 -82.6015       4 -82.1711       5 -82.0249
       6 -82.1040       7 -82.0544       8 -82.3629       9 -81.6110      10 -82.5651
      11 -82.3145      12 -82.1526      13 -82.2145      14 -82.1727      15 -81.7819
      16 -82.3152      17 -81.6983      18 -82.2134      19 -81.7555      20 -81.9600
      21 -82.2523      22 -82.0566      23 -82.1508      24 -81.8368      25 -82.1365
      26 -81.7971      27 -82.2428      28 -82.2861      29 -82.1988      30 -81.7659
      31 -82.2240      32 -82.3798      33 -81.8214      34 -82.2612      35 -82.0086
      36 -82.3192      37 -82.1860      38 -82.0657      39 -81.7904      40 -82.3737
      41 -82.0699      42 -82.1324      43 -81.7287      44 -81.8207      45 -82.0116
      46 -82.1948      47 -82.2343      48 -82.0538      49 -54.1665      50 -54.1599
      51 -54.6935      52 -54.4003      53 -53.9934      54 -54.2374      55 -53.9568
      56 -53.9544      57 -54.0070      58 -54.5628      59 -54.6098      60 -53.8585
      61 -54.0051      62 -54.0860      63 -54.2329      64-107.7594      65-107.7457
      66-104.6172      67-104.8769      68-107.6843      69-107.7861      70-104.3331
      71-104.6495      72-104.4489      73-107.7977      74-107.6919      75-104.7680
      76-103.8432      77-107.7583      78-107.7702      79-104.8597      80-104.8213
```

Here p = 0.000, and C = −0.066 V with a scatter of 0.067 V, so the correction is 0.000 − 0.4960 × (0.000)² + 0.4960 × (−1.000)² − (−1.000)(−0.066) − (−1)(0.000) = +0.430 eV. Charge −1 then relaxes by (−1693.9815 + (0.430)) − (−1694.3943 + (0.144)) = 0.70 eV.

The level is the difference of the two formation energies, 4.94 − (4.31) = 0.63 eV above the valence band. A carrier spread out at the other charge's atoms, so the marked energies may be only bounds, with no band shape.

| The carrier comes from or goes to the | Zero-phonon line (eV) | Absorption (eV) | Emission (eV) | Width at 300 K (eV) |
|---|---|---|---|---|
| conduction band | 1.16 − 0.63 = 0.53 | 0.53 + 0.42 = 0.95 ± 0.25 or more | 0.53 − 0.70 = −0.16 ± 0.21 (so no light) |  |
| valence band | 0.63 | 0.63 + 0.70 = 1.33 ± 0.21 | 0.63 − 0.42 = 0.21 ± 0.25 or less |  |

## The F vacancy (+1/0)

Among the native defects, the two relaxed states gave these values.

| State | E_defect − E_perfect (eV) | Far atoms' constant (V) | E_corr (eV) | E_f against the pure elements, at E_F = 0 (eV) |
|---|---|---|---|---|
| F vacancy at +1 | 4.584 | 0.059 | 0.124 | 3.53 |
| F vacancy at 0 | 7.486 | 0.000 | 0.000 | 4.63 |

At charge +1, with the atoms of charge 0, VASP ended with these iterations and levels, in eV.

```
       N       E                     dE             d eps       ncg     rms          rms(c)
DAV:   1    -0.166035505575E+04   -0.16604E+04   -0.11631E-02   472   0.187E-01    0.507E-01
DAV:   2    -0.166035369931E+04    0.13564E-02   -0.57511E-03   432   0.985E-02    0.279E-01
DAV:   3    -0.166035476316E+04   -0.10639E-02   -0.25912E-03   424   0.699E-02
   1 F= -.16603548E+04 E0= -.16603493E+04  d E =-.109905E-01

  free  energy   TOTEN  =     -1660.35476316 eV
  energy  without entropy=    -1660.34377264  energy(sigma->0) =    -1660.34926790

 k-point     1 :       0.2300   -0.2300    0.2080
  band No.  band energies     occupation
    359      -0.1748      2.00000
    360      -0.1170      2.00000
    361       0.8277      2.00000
    362       0.8560      2.00000
    363       1.4858      2.00000
    364       1.5914      1.76969
    365       1.6253      0.23031
    366       2.9644      0.00000
    367       3.1098      0.00000
    368       3.5385      0.00000
    369       3.5908      0.00000
    370       3.6322      0.00000
```

This single point took 29 min of wall time on 16 CPU cores. Its potentials at the atoms were these, and are compared with those of the old charge's relaxed cell. Its atoms are F 1 to 47, Cs 48 to 63 and Po 64 to 79.

```
       1 -81.9900       2 -81.6885       3 -82.2377       4 -81.9127       5 -82.2303
       6 -82.0394       7 -81.8312       8 -82.2364       9 -81.3929      10 -82.2913
      11 -82.4487      12 -81.9221      13 -81.9180      14 -82.0315      15 -81.6046
      16 -82.0614      17 -82.1052      18 -82.3512      19 -81.4254      20 -81.7422
      21 -81.7100      22 -81.7861      23 -82.0281      24 -81.5814      25 -81.8997
      26 -81.5754      27 -82.3419      28 -81.9541      29 -82.3617      30 -82.7317
      31 -81.8247      32 -82.0111      33 -81.2960      34 -82.2930      35 -81.6129
      36 -81.8975      37 -82.3482      38 -82.0342      39 -82.1427      40 -82.0067
      41 -82.0648      42 -82.2053      43 -81.4423      44 -81.6151      45 -81.8328
      46 -81.9236      47 -81.6543      48 -54.3159      49 -53.8527      50 -54.3513
      51 -54.3529      52 -54.4144      53 -53.8914      54 -53.8257      55 -54.4024
      56 -54.6815      57 -53.4885      58 -54.3804      59 -54.4095      60 -54.4337
      61 -53.4555      62 -53.8099      63 -53.8977      64-107.5323      65-107.4829
      66-105.4507      67-105.4999      68-107.5168      69-107.5737      70-105.4416
      71-105.5104      72-107.5774      73-107.9639      74-105.4574      75-105.4257
      76-107.4636      77-107.6453      78-105.5447      79-105.5944
```

Here p = 0.000, and C = 0.096 V with a scatter of 0.122 V, so the correction is 0.000 − 0.4960 × (0.000)² + 0.4960 × (1.000)² − (1.000)(0.096) − (+1)(0.000) = +0.400 eV. Charge +1 then relaxes by (−1660.3493 + (0.400)) − (−1661.8149 + (0.124)) = 1.74 eV. At these atoms the hole is spread widely enough to count as a band's, so the defect's own relaxation energy may be larger than this.

At charge 0, with the atoms of charge +1, VASP ended with these iterations and levels, in eV.

```
       N       E                     dE             d eps       ncg     rms          rms(c)
DAV:   1    -0.165845893881E+04   -0.16585E+04   -0.22298E-03   880   0.653E-02    0.310E-02
DAV:   2    -0.165845896880E+04   -0.29990E-04   -0.16224E-04   880   0.363E-02    0.349E-02
DAV:   3    -0.165845897251E+04   -0.37014E-05   -0.45700E-05   880   0.203E-02
   1 F= -.16584590E+04 E0= -.16584590E+04  d E =-.120650E-08  mag=     1.0000

  free  energy   TOTEN  =     -1658.45897251 eV
  energy  without entropy=    -1658.45897250  energy(sigma->0) =    -1658.45897250

 spin component 1
 k-point     1 :       0.2300   -0.2300    0.2080
  band No.  band energies     occupation
    360       0.5661      1.00000
    361       1.5111      1.00000
    362       1.5348      1.00000
    363       2.1444      1.00000
    364       2.2720      1.00000
    365       3.5023      1.00000
    366       3.6626      0.00000
    367       4.0596      0.00000
    368       4.0957      0.00000
    369       4.1328      0.00000
    370       4.1812      0.00000
    371       4.3566      0.00000
 spin component 2
 k-point     1 :       0.2300   -0.2300    0.2080
  band No.  band energies     occupation
    359       0.5758      1.00000
    360       0.6109      1.00000
    361       1.5521      1.00000
    362       1.5784      1.00000
    363       2.1828      1.00000
    364       2.3170      1.00000
    365       3.7697      0.00000
    366       3.9425      0.00000
    367       4.0908      0.00000
    368       4.1399      0.00000
    369       4.1958      0.00000
    370       4.2400      0.00000
```

This single point took 9 min of wall time on 16 CPU cores. Its potentials at the atoms were these, and are compared with those of the old charge's relaxed cell. Its atoms are F 1 to 47, Cs 48 to 63 and Po 64 to 79.

```
       1 -82.1983       2 -81.6041       3 -82.6138       4 -82.0457       5 -82.1428
       6 -82.0478       7 -82.1769       8 -82.5904       9 -81.6520      10 -82.5677
      11 -82.5256      12 -82.1720      13 -82.2275      14 -82.0840      15 -81.8776
      16 -82.2403      17 -81.8813      18 -82.2269      19 -81.7961      20 -82.6596
      21 -81.9246      22 -82.1164      23 -82.5884      24 -81.6919      25 -82.3975
      26 -81.6637      27 -82.8433      28 -82.0387      29 -82.0699      30 -82.2907
      31 -82.4850      32 -82.8041      33 -81.6725      34 -82.5538      35 -82.1470
      36 -82.1979      37 -82.7361      38 -82.0575      39 -82.2871      40 -81.8842
      41 -82.3549      42 -82.1803      43 -81.9399      44 -81.9475      45 -82.1488
      46 -82.2947      47 -81.7246      48 -53.9656      49 -54.1000      50 -54.4361
      51 -54.7184      52 -53.9792      53 -54.3709      54 -53.8963      55 -54.2184
      56 -54.1605      57 -54.0371      58 -54.4633      59 -54.3768      60 -54.0644
      61 -54.2538      62 -53.9211      63 -54.1985      64-107.6946      65-107.7566
      66-104.5510      67-104.5070      68-107.6224      69-107.8965      70-104.4682
      71-104.6528      72-107.7101      73-108.1295      74-104.5077      75-104.3727
      76-107.6548      77-108.0271      78-104.7115      79-104.4342
```

Here p = −0.631, and C = −0.141 V with a scatter of 0.196 V, so the correction is 0.124 − 0.4960 × (0.369)² + 0.4960 × (−0.631)² − (−0.631)(−0.141) − (−1)(0.059) = +0.224 eV. Charge 0 then relaxes by (−1658.4590 + (0.224)) − (−1658.9134 + (0.000)) = 0.68 eV. At these atoms the electron is spread widely enough to count as a band's, so the defect's own relaxation energy may be larger than this.

The level is the difference of the two formation energies, 4.63 − (3.53) = 1.10 eV above the valence band. Charge 0 is never the lowest, so it is metastable. A carrier spread out at the other charge's atoms, so the marked energies may be only bounds, with no band shape.

| The carrier comes from or goes to the | Zero-phonon line (eV) | Absorption (eV) | Emission (eV) | Width at 300 K (eV) |
|---|---|---|---|---|
| conduction band | 1.16 − 1.10 = 0.06 | 0.06 + 1.74 = 1.81 ± 0.13 or more | 0.06 − 0.68 = −0.61 ± 0.17 or less (so no light) |  |
| valence band | 1.10 | 1.10 + 0.68 = 1.78 ± 0.17 or more | 1.10 − 1.74 = −0.64 ± 0.13 or less (so no light) |  |

## The F vacancy (0/−1)

Among the native defects, the two relaxed states gave these values.

| State | E_defect − E_perfect (eV) | Far atoms' constant (V) | E_corr (eV) | E_f against the pure elements, at E_F = 0 (eV) |
|---|---|---|---|---|
| F vacancy at 0 | 7.486 | 0.000 | 0.000 | 4.63 |
| F vacancy at −1 | 9.773 | −0.058 | 0.125 | 5.36 |

At charge 0, with the atoms of charge −1, VASP ended with these iterations and levels, in eV.

```
       N       E                     dE             d eps       ncg     rms          rms(c)
DAV:   1    -0.165836594691E+04   -0.16584E+04   -0.10180E-02   904   0.952E-02    0.588E-01
DAV:   2    -0.165836339125E+04    0.25557E-02   -0.70831E-03   912   0.931E-02    0.169E-01
DAV:   3    -0.165836502650E+04   -0.16352E-02   -0.13868E-03   856   0.588E-02
   1 F= -.16583650E+04 E0= -.16583611E+04  d E =-.778332E-02  mag=     1.0000

  free  energy   TOTEN  =     -1658.36502650 eV
  energy  without entropy=    -1658.35724317  energy(sigma->0) =    -1658.36113484

 spin component 1
 k-point     1 :       0.2300   -0.2300    0.2080
  band No.  band energies     occupation
    360      -0.2290      1.00000
    361       0.6733      1.00000
    362       0.6973      1.00000
    363       1.2754      1.00000
    364       1.3394      1.00000
    365       1.4282      1.00000
    366       2.9052      0.00000
    367       3.0827      0.00000
    368       3.4649      0.00000
    369       3.5107      0.00000
    370       3.6194      0.00000
    371       3.6402      0.00000
 spin component 2
 k-point     1 :       0.2300   -0.2300    0.2080
  band No.  band energies     occupation
    359      -0.1724      1.00000
    360      -0.1095      1.00000
    361       0.8295      1.00000
    362       0.8594      1.00000
    363       1.4958      1.00000
    364       1.5928      0.80561
    365       1.6171      0.19439
    366       2.9419      0.00000
    367       3.1205      0.00000
    368       3.5105      0.00000
    369       3.5593      0.00000
    370       3.6660      0.00000
```

This single point took 84 min of wall time on 16 CPU cores. Its potentials at the atoms were these, and are compared with those of the old charge's relaxed cell. Its atoms are F 1 to 47, Cs 48 to 63 and Po 64 to 79.

```
       1 -81.6209       2 -81.7923       3 -81.9620       4 -82.0094       5 -82.3313
       6 -82.1626       7 -81.6390       8 -81.7627       9 -81.4769      10 -82.3058
      11 -81.8539      12 -81.9782      13 -81.5703      14 -82.1294      15 -81.6269
      16 -82.1444      17 -82.2683      18 -82.1078      19 -81.4793      20 -81.3153
      21 -81.8189      22 -81.8562      23 -81.4998      24 -81.6844      25 -81.3335
      26 -81.7315      27 -82.0996      28 -82.1196      29 -82.3869      30 -82.3172
      31 -81.1659      32 -81.7693      33 -81.3385      34 -82.3025      35 -81.5764
      36 -82.0021      37 -81.9223      38 -82.1581      39 -82.2425      40 -82.1036
      41 -81.8490      42 -81.6104      43 -81.0226      44 -81.7220      45 -81.8909
      46 -81.6811      47 -81.7905      48 -54.4032      49 -53.8489      50 -54.5353
      51 -54.2613      52 -54.6024      53 -53.8378      54 -54.0056      55 -54.1969
      56 -54.8340      57 -53.6013      58 -54.5946      59 -54.5410      60 -54.4744
      61 -53.4890      62 -53.9788      63 -53.7884      64-107.6301      65-107.3500
      66-105.4841      67-105.6134      68-107.6240      69-107.3397      70-105.4942
      71-105.6481      72-107.6817      73-106.2993      74-105.4130      75-105.6028
      76-107.5725      77-107.3269      78-105.5482      79-105.7074
```

Here p = 0.631, and C = 0.129 V with a scatter of 0.210 V, so the correction is 0.125 − 0.4960 × (−0.369)² + 0.4960 × (0.631)² − (0.631)(0.129) − (+1)(−0.058) = +0.231 eV. Charge 0 then relaxes by (−1658.3611 + (0.231)) − (−1658.9134 + (0.000)) = 0.78 eV. At these atoms the hole is spread widely enough to count as a band's, so the defect's own relaxation energy may be larger than this.

At charge −1, with the atoms of charge 0, VASP ended with these iterations and levels, in eV.

```
       N       E                     dE             d eps       ncg     rms          rms(c)
...
DAV:  12    -0.165556921127E+04    0.36678E-02   -0.18329E-01   784   0.317E-01    0.942E-01
DAV:  13    -0.165556823525E+04    0.97602E-03   -0.26509E-02   736   0.189E-01    0.164E-01
DAV:  14    -0.165556959512E+04   -0.13599E-02   -0.23000E-03   712   0.938E-02    0.281E-01
DAV:  15    -0.165556939092E+04    0.20420E-03   -0.86787E-04   456   0.304E-02    0.172E-01
DAV:  16    -0.165556961085E+04   -0.21993E-03   -0.45475E-04   440   0.452E-02    0.207E-01
DAV:  17    -0.165556958737E+04    0.23477E-04   -0.10338E-03   568   0.799E-02
   1 F= -.16555696E+04 E0= -.16555674E+04  d E =-.436678E-02

  free  energy   TOTEN  =     -1655.56958737 eV
  energy  without entropy=    -1655.56522059  energy(sigma->0) =    -1655.56740398

 k-point     1 :       0.2300   -0.2300    0.2080
  band No.  band energies     occupation
    360       0.2681      2.00000
    361       1.2013      2.00000
    362       1.2506      2.00000
    363       1.8503      2.00000
    364       1.9856      2.00000
    365       3.3101      1.93008
    366       3.3613      0.06992
    367       3.4899      0.00000
    368       3.8583      0.00000
    369       3.9220      0.00000
    370       3.9770      0.00000
    371       4.0374      0.00000
```

This single point took 7 min of wall time on 16 CPU cores. Its potentials at the atoms were these, and are compared with those of the old charge's relaxed cell. Its atoms are F 1 to 47, Cs 48 to 63 and Po 64 to 79.

```
       1 -81.9111       2 -81.9613       3 -82.4205       4 -82.2331       5 -82.3365
       6 -82.0019       7 -81.8979       8 -81.7914       9 -81.7866      10 -82.7285
      11 -81.2066      12 -82.2849      13 -81.9853      14 -82.3583      15 -81.7550
      16 -82.4240      17 -82.1599      18 -82.2026      19 -81.7300      20 -80.6651
      21 -82.1227      22 -82.1985      23 -81.9945      24 -81.9477      25 -81.7601
      26 -81.9395      27 -81.4360      28 -82.2366      29 -82.4654      30 -81.5950
      31 -81.8358      32 -82.0047      33 -81.8091      34 -82.7217      35 -81.9163
      36 -82.4172      37 -81.2528      38 -82.3812      39 -82.5763      40 -82.1364
      41 -81.7688      42 -81.0492      43 -81.5761      44 -82.0986      45 -82.3248
      46 -82.0733      47 -82.0317      48 -54.3113      49 -53.9580      50 -54.7362
      51 -54.2211      52 -54.3399      53 -54.0868      54 -54.2376      55 -54.0918
      56 -54.3006      57 -54.0594      58 -54.7188      59 -54.2952      60 -54.3066
      61 -53.9770      62 -54.2379      63 -54.0653      64-107.9038      65-107.6849
      66-104.8768      67-105.0001      68-107.8733      69-107.5062      70-104.8752
      71-104.9449      72-107.9989      73-105.4086      74-104.9209      75-104.8602
      76-107.8827      77-107.4047      78-104.9998      79-105.0854
```

Here p = 0.000, and C = −0.075 V with a scatter of 0.135 V, so the correction is 0.000 − 0.4960 × (0.000)² + 0.4960 × (−1.000)² − (−1.000)(−0.075) − (−1)(0.000) = +0.421 eV. Charge −1 then relaxes by (−1655.5674 + (0.421)) − (−1656.6260 + (0.125)) = 1.35 eV.

The level is the difference of the two formation energies, 5.36 − (4.63) = 0.73 eV above the valence band. Charge 0 is never the lowest, so it is metastable. A carrier spread out at the other charge's atoms, so the marked energies may be only bounds, with no band shape.

| The carrier comes from or goes to the | Zero-phonon line (eV) | Absorption (eV) | Emission (eV) | Width at 300 K (eV) |
|---|---|---|---|---|
| conduction band | 1.16 − 0.73 = 0.43 | 0.43 + 0.78 = 1.21 ± 0.23 or more | 0.43 − 1.35 = −0.92 ± 0.14 (so no light) |  |
| valence band | 0.73 | 0.73 + 1.35 = 2.09 ± 0.14 | 0.73 − 0.78 = −0.05 ± 0.23 or less (so no light) |  |

## Limits

Only two points fix each parabola, so a large change of structure is described roughly. No transition's strength was calculated, nor the rate at which it would pass without light, so these are where bands would lie and not how bright they would be. An absorption above the gap would be hidden by the crystal's own. The error bars leave out the cell's size and the functional.

## A later check

The band edges here are a k-mesh's; the earlier band path finds the semilocal gap 15% narrower than its mesh did (0.57 eV against 0.67), with the valence top 0.07 eV higher and the conduction bottom 0.03 lower; so the gap, and the energies of transitions with each band, are probably too large by about that much.
